# A shear to the peak of the stress for S10: Rb9Ca5Sn4H27

Its self-consistent runs, the preliminary ones and those for corrections included. Energies and band edges depend on the cutoff and k-points, and different programs and functionals share no zero. A gap that is reported also takes in k-points off these meshes
| Program | Functional | Cutoff (eV) | Cell | Å³/atom | k-points | Energy (eV) | Band edges on its mesh (eV) | Pressure (GPa) | Largest force (eV/Å) |
| --- | --- | --- | --- | --- | --- | --- | --- | --- | --- |
| Our DFT code | r2scan+rvv10 | 500 | Rb9Ca5Sn4H27 | 19.800 | 10 | −63183.04075 | 3.5374 5.4848 | −0.000 | 0.0010 |
| Our DFT code | r2scan+rvv10 | 500 | Rb9Ca5Sn4H27 | 19.800 | 26 | −63183.04087 | 3.5374 5.4848 | −0.000 | 0.0011 |
| Our DFT code | r2scan+rvv10 | 500 | Rb9Ca5Sn4H27 | 19.800 | 13 | −63183.03822 | 3.5385 5.4832 | −0.004 | 0.0005 |
| Our DFT code | r2scan+rvv10 | 500 | Rb9Ca5Sn4H27 | 19.998 | 13 | −63183.02953 | 3.4545 5.4258 | −0.156 | 0.0006 |
| Our DFT code | r2scan+rvv10 | 500 | Rb9Ca5Sn4H27 | 19.998 | 13 | −63183.03071 | 3.4754 5.4138 | −0.156 | 0.0005 |
| Our DFT code | r2scan+rvv10 | 500 | Rb9Ca5Sn4H27 | 19.998 | 13 | −63183.03368 | 3.4587 5.4284 | −0.119 | 0.0007 |
| Our DFT code | r2scan+rvv10 | 500 | Rb9Ca5Sn4H27 | 19.800 | 13 | −63183.03543 | 3.5464 5.4807 | 0.017 | 0.0007 |
| Our DFT code | r2scan+rvv10 | 500 | Rb9Ca5Sn4H27 | 19.800 | 13 | −63183.03629 | 3.5361 5.4822 | −0.003 | 0.0008 |
| Our DFT code | r2scan+rvv10 | 500 | Rb9Ca5Sn4H27 | 19.799 | 13 | −63183.03832 | 3.5391 5.4838 | 0.000 | 0.0009 |
| Our DFT code | r2scan+rvv10 | 500 | Rb9Ca5Sn4H27 | 19.798 | 13 | −63183.00052 | 3.5465 5.4829 | 0.011 | 0.0019 |
| Our DFT code | r2scan+rvv10 | 500 | Rb9Ca5Sn4H27 | 19.811 | 13 | −63183.00058 | 3.5419 5.4782 | −0.001 | 0.0007 |
| Our DFT code | r2scan+rvv10 | 500 | Rb9Ca5Sn4H27 | 19.826 | 13 | −63182.88632 | 3.5425 5.4775 | 0.005 | 0.0006 |
| Our DFT code | r2scan+rvv10 | 500 | Rb9Ca5Sn4H27 | 19.830 | 13 | −63182.88632 | 3.5433 5.4749 | −0.004 | 0.0003 |
| Our DFT code | r2scan+rvv10 | 500 | Rb9Ca5Sn4H27 | 19.824 | 13 | −63182.88617 | 3.5459 5.4760 | −0.003 | 0.0008 |
| Our DFT code | r2scan+rvv10 | 500 | Rb9Ca5Sn4H27 | 19.834 | 13 | −63182.81865 | 3.5477 5.4366 | −0.075 | 0.0004 |
| Our DFT code | r2scan+rvv10 | 500 | Rb9Ca5Sn4H27 | 19.680 | 13 | −63182.83071 | 3.6045 5.4873 | 0.024 | 0.0017 |
| Our DFT code | r2scan+rvv10 | 500 | Rb9Ca5Sn4H27 | 19.723 | 13 | −63182.83197 | 3.5846 5.4748 | −0.004 | 0.0005 |
| Our DFT code | r2scan+rvv10 | 500 | Rb9Ca5Sn4H27 | 19.817 | 13 | −63182.95105 | 3.5456 5.4782 | 0.004 | 0.0008 |
| Our DFT code | r2scan+rvv10 | 500 | Rb9Ca5Sn4H27 | 19.822 | 13 | −63182.95122 | 3.5427 5.4768 | 0.001 | 0.0006 |
| Our DFT code | r2scan+rvv10 | 500 | Rb9Ca5Sn4H27 | 19.829 | 13 | −63182.86677 | 3.5307 5.4580 | −0.087 | 0.0004 |
| Our DFT code | r2scan+rvv10 | 500 | Rb9Ca5Sn4H27 | 19.654 | 13 | −63182.87167 | 3.5989 5.5418 | 0.024 | 0.0006 |
| Our DFT code | r2scan+rvv10 | 500 | Rb9Ca5Sn4H27 | 19.689 | 13 | −63182.87253 | 3.5832 5.5247 | 0.001 | 0.0007 |
| Our DFT code | r2scan+rvv10 | 500 | Rb9Ca5Sn4H27 | 19.823 | 13 | −63182.92016 | 3.5451 5.4781 | 0.004 | 0.0005 |
| Our DFT code | r2scan+rvv10 | 500 | Rb9Ca5Sn4H27 | 19.829 | 13 | −63182.92029 | 3.5423 5.4759 | −0.000 | 0.0008 |
| Our DFT code | r2scan+rvv10 | 500 | Rb9Ca5Sn4H27 | 19.824 | 13 | −63182.87986 | 3.5280 5.4617 | −0.088 | 0.0006 |
| Our DFT code | r2scan+rvv10 | 500 | Rb9Ca5Sn4H27 | 19.626 | 13 | −63182.88637 | 3.6103 5.5785 | 0.039 | 0.0004 |
| Our DFT code | r2scan+rvv10 | 500 | Rb9Ca5Sn4H27 | 19.681 | 13 | −63182.88979 | 3.5839 5.5430 | 0.003 | 0.0006 |
| Our DFT code | r2scan+rvv10 | 500 | Rb9Ca5Sn4H27 | 19.697 | 13 | −63182.89026 | 3.5764 5.5307 | −0.005 | 0.0002 |
| Our DFT code | r2scan+rvv10 | 500 | Rb9Ca5Sn4H27 | 19.691 | 13 | −63182.89028 | 3.5789 5.5321 | −0.001 | 0.0008 |
